# A search for the first reaction for S492: V2CrGeF20

Its self-consistent runs, the preliminary ones and those for corrections included. Energies and band edges depend on the cutoff and k-points, and different programs and functionals share no zero
| Program | Functional | Cutoff (eV) | Cell | Å³/atom | k-points | Energy (eV) | Pressure (GPa) | Largest force (eV/Å) |
| --- | --- | --- | --- | --- | --- | --- | --- | --- |
| VASP | r2scan+rvv10 (spin) | 500 | Cr1F6 | 12.479 | 14 | −48.51208 |  | 0.2954 |
| VASP | r2scan+rvv10 | 600 | Cr1F6 | 11.982 | 10 | −48.53382 | 0.057 | 0.0140 |
| VASP | r2scan+rvv10 | 600 | Cr1F6 | 11.982 | 43 | −48.53563 | 0.140 | 0.0165 |
| VASP | r2scan+rvv10 (spin) | 500 | Ge2F8 | 12.204 | 14 | −74.95175 |  | 0.1596 |
| VASP | r2scan+rvv10 | 600 | Ge2F8 | 11.537 | 12 | −74.97482 | −0.029 | 0.0023 |
| VASP | r2scan+rvv10 | 600 | Ge2F8 | 11.537 | 42 | −74.97570 | −0.056 | 0.0019 |
| VASP | r2scan+rvv10 (spin) | 500 | V8F40 | 13.393 | 5 | −380.37592 |  | 0.5050 |
| VASP | r2scan+rvv10 | 600 | V8F40 | 12.885 | 4 | −380.45089 | 0.054 | 0.0057 |
| VASP | r2scan+rvv10 | 600 | V8F40 | 12.885 | 15 | −380.45302 | 0.030 | 0.0037 |
| VASP | r2scan+rvv10 (spin) | 500 | Ge1F4 | 15.865 | 8 | −37.29475 |  | 0.1978 |
| VASP | r2scan+rvv10 | 600 | Ge1F4 | 14.601 | 7 | −37.30975 | −0.040 | 0.0003 |
| VASP | r2scan+rvv10 | 600 | Ge1F4 | 14.601 | 20 | −37.30937 | −0.009 | 0.0012 |
| VASP | r2scan+rvv10 (spin) | 500 | Cr2F6 | 11.575 | 13 | −74.85068 |  | 0.0177 |
| VASP | r2scan+rvv10 (spin) | 600 | Cr2F6 | 11.191 | 10 | −74.88554 | 0.050 | 0.0009 |
| VASP | r2scan+rvv10 | 500 | Cr2F6 | 11.191 | 13 | −69.35694 |  | 0.3513 |
| VASP | r2scan+rvv10 (spin) | 500 | Cr2F6 | 11.191 | 13 | −74.86219 |  | 0.0125 |
| VASP | r2scan+rvv10 (spin) | 500 | Cr2F6 | 11.191 | 13 | −74.87863 |  | 0.0300 |
| VASP | r2scan+rvv10 (spin) | 500 | Cr4F12 | 11.191 | 16 | −149.72378 |  | 0.0513 |
| VASP | r2scan+rvv10 (spin) | 500 | Cr4F12 | 11.191 | 8 | −149.74248 |  | 0.0511 |
| VASP | r2scan+rvv10 (spin) | 600 | Cr2F6 | 11.191 | 32 | −74.90257 | −0.342 | 0.0466 |
| VASP | r2scan+rvv10 (spin) | 500 | Pt2F8 | 13.053 | 12 | −139.07208 |  | 0.0922 |
| VASP | r2scan+rvv10 | 600 | Pt2F8 | 12.282 | 8 | −139.10680 | −0.032 | 0.0094 |
| VASP | r2scan+rvv10 | 600 | Pt2F8 | 12.282 | 42 | −139.10974 | 0.143 | 0.0143 |
| VASP | r2scan+rvv10 (spin) | 500 | Ge1Pt7 | 15.290 | 8 | −371.94760 |  | 0.0000 |
| VASP | r2scan+rvv10 | 600 | Ge1Pt7 | 15.095 | 8 | −372.00228 | −0.012 | 0.0000 |
| VASP | r2scan+rvv10 (spin) | 500 | Ge1Pt7 | 15.095 | 16 | −371.85777 |  | 0.0000 |
| VASP | r2scan+rvv10 | 500 | Ge1Pt7 | 15.095 | 16 | −371.85777 |  | 0.0000 |
| VASP | r2scan+rvv10 | 600 | Ge1Pt7 | 15.095 | 20 | −371.91802 | 0.608 | 0.0000 |
